# The filling of voids for S99: Fr3Pd5

Its self-consistent runs, the preliminary ones and those for corrections included. Energies and band edges depend on the cutoff and k-points, and different programs and functionals share no zero
| Program | Functional | Cutoff (eV) | Cell | Å³/atom | k-points | Energy (eV) | Pressure (GPa) | Largest force (eV/Å) |
| --- | --- | --- | --- | --- | --- | --- | --- | --- |
| VASP | r2scan+rvv10 (spin) | 500 | Fr6Pd10 | 34.414 | 6 | −581.86162 |  | 0.0348 |
| VASP | r2scan+rvv10 | 600 | Fr6Pd10 | 34.270 | 8 | −581.81266 | 0.028 | 0.0158 |
| VASP | r2scan+rvv10 (spin) | 500 | Fr6Pd10H2 | 34.623 | 6 | −589.15948 |  | 0.7392 |
| VASP | r2scan+rvv10 | 600 | Fr6Pd10H2 | 31.954 | 8 | −589.59334 | 0.005 | 0.0231 |
| VASP | r2scan+rvv10 | 600 | Fr6Pd10H2 | 31.971 | 8 | −589.59360 | −0.019 | 0.0321 |
| VASP | r2scan+rvv10 (spin) | 500 | Fr6Pd10H2 | 33.218 | 6 | −589.24763 |  | 0.6264 |
| VASP | r2scan+rvv10 | 600 | Fr6Pd10H2 | 30.621 | 8 | −589.56739 | −0.051 | 0.0197 |
| VASP | r2scan+rvv10 | 600 | Fr6Pd10H2 | 30.808 | 8 | −589.61945 | 0.001 | 0.0232 |
| VASP | r2scan+rvv10 (spin) | 500 | Fr6Pd10H2 | 33.098 | 7 | −589.11650 |  | 0.5879 |
| VASP | r2scan+rvv10 | 600 | Fr6Pd10H2 | 30.478 | 10 | −589.47380 | −0.010 | 0.0152 |
| VASP | r2scan+rvv10 | 600 | Fr6Pd10H2 | 31.312 | 10 | −589.44707 | −0.002 | 0.0202 |
| VASP | r2scan+rvv10 (spin) | 500 | Fr6Pd10H2 | 30.808 | 6 | −589.63938 |  | 0.1201 |
| VASP | r2scan+rvv10 | 600 | Fr6Pd10H2 | 30.806 | 18 | −589.61463 | −0.034 | 0.0185 |
| VASP | r2scan+rvv10 (spin) | 500 | Fr6Pd10H2 | 30.806 | 18 | −589.52039 |  | 0.0204 |
| VASP | r2scan+rvv10 | 500 | Fr6Pd10H2 | 30.806 | 18 | −589.52030 |  | 0.0195 |
| VASP | r2scan+rvv10 | 600 | Fr6Pd10H2 | 30.806 | 32 | −589.64804 | −0.036 | 0.0501 |
| VASP | r2scan+rvv10 (spin) | 500 | Fr2H2Pd2 | 27.437 | 12 | −174.22574 |  | 0.3155 |
| VASP | r2scan+rvv10 | 600 | Fr2H2Pd2 | 26.649 | 8 | −174.28042 | −0.022 | 0.0105 |
| VASP | r2scan+rvv10 | 600 | Fr2H2Pd2 | 26.649 | 32 | −174.28496 | −0.039 | 0.0235 |
| VASP | r2scan+rvv10 (spin) | 500 | Fr2Pd3 | 39.167 | 12 | −187.03340 |  | 0.0529 |
| VASP | r2scan+rvv10 | 600 | Fr2Pd3 | 34.993 | 18 | −187.04615 | 0.001 | 0.0167 |
| VASP | r2scan+rvv10 | 600 | Fr2Pd3 | 35.082 | 18 | −187.02482 | −0.026 | 0.0199 |
| VASP | r2scan+rvv10 (spin) | 500 | Fr2Pd3 | 35.082 | 43 | −187.02520 |  | 0.0616 |
| VASP | r2scan+rvv10 | 500 | Fr2Pd3 | 35.082 | 43 | −187.02520 |  | 0.0602 |
| VASP | r2scan+rvv10 | 600 | Fr2Pd3 | 35.082 | 82 | −187.09971 | −0.124 | 0.0605 |
| VASP | r2scan+rvv10 | 600 | Fr6Pd10H2 | 30.806 | 32 | −589.64803 | −0.057 | 0.0483 |
